# The study of a defect in HSE06 for S1: Ba4SnW3O14

Its self-consistent runs, the preliminary ones and those for corrections included. Energies and band edges depend on the cutoff and k-points, and different programs and functionals share no zero. A gap that is reported also takes in k-points off these meshes
| Program | Functional | Cutoff (eV) | Cell | Å³/atom | k-points | Energy (eV) | Band edges on its mesh (eV) | Pressure (GPa) | Largest force (eV/Å) |
| --- | --- | --- | --- | --- | --- | --- | --- | --- | --- |
| Our DFT code | r2scan+rvv10 | 500 | Ba4Sn1W3O14 | 15.258 | 12 | −69049.03741 | 8.7145 11.7086 | −0.431 | 0.1227 |
| Our DFT code | r2scan+rvv10 | 500 | Ba4Sn1W3O14 | 15.211 | 12 | −69049.03926 | 8.7697 11.7649 | −0.004 | 0.0035 |
| Our DFT code | r2scan+rvv10 | 500 | Ba4Sn1W3O14 | 15.211 | 44 | −69049.03928 | 8.7681 11.7649 | −0.004 | 0.0034 |
| Our DFT code | r2scan (the frozen core as stored) | 500 | Ba4Sn1W3O14 | 15.211 | 12 | −69071.87210 | 8.7906 11.7937 | 1.291 | 0.0624 |
| Our DFT code | r2scan (the frozen core as stored) | 500 | Ba4Sn1W3O14 | 15.211 | 44 | −69071.87212 | 8.7890 11.7937 | 1.291 | 0.0624 |
| Our DFT code | r2scan (the frozen core as stored) | 500 | Ba4Sn1W3O14 | 15.211 | 44 | −69071.87212 | 8.7890 11.7937 |  |  |
| Our DFT code | hse06 (the frozen core as stored) | 500 | Ba4Sn1W3O14 | 15.211 | 12 | −68963.50125 | 8.3625 12.0717 |  |  |
| Our DFT code | r2scan (the frozen core as stored) | 500 | Ba4Sn1W3O14 | 15.211 | 24 | −69071.87211 | 8.7807 11.7937 | 1.291 | 0.0624 |
| VASP | r2scan | 420 | Ba4Sn1W3O14 | 15.211 | 24 | −427.22795 |  | 0.659 | 0.1522 |
| VASP | r2scan+rvv10 | 420 | Ba4Sn1W3O14 | 15.211 | 24 | −423.13755 |  | −0.437 | 0.2104 |
| Our DFT code | r2scan | 500 | Ba4Sn1W3O14 | 15.211 | 12 | −69071.85781 | 8.7931 11.7967 | 1.346 | 0.0488 |
| Our DFT code | r2scan | 500 | Ba4Sn1W3O14 | 15.211 | 44 | −69071.85783 | 8.7915 11.7967 | 1.346 | 0.0488 |
| Our DFT code | r2scan | 500 | Ba4Sn1W3O14 | 15.211 | 12 | −69071.85781 | 8.7931 11.7967 |  |  |

Its other runs
| Program | Run | Functional | Cutoff or basis | Atoms | k-mesh | Charge | Energy (eV) | Levels round the gap (eV) |
| --- | --- | --- | --- | --- | --- | --- | --- | --- |
| VASP | supercell | pbesol | 300 eV | 88 | one point |  | −728.70074 | 2.471 2.479 5.281 5.301 |
| VASP | supercell | pbesol | 300 eV | 87 | one point | +2 | −727.93297 | 2.405 2.490 4.987 5.179 |
| VASP | supercell | pbesol | 300 eV | 87 | one point | +2 | −728.33886 | 2.363 2.470 5.080 5.221 |
| VASP | supercell | pbesol | 300 eV | 87 | one point | +2 | −728.32340 | 2.370 2.499 5.099 5.226 |
| VASP | supercell | pbesol | 300 eV | 87 | one point |  | −717.83490 | 2.496 4.711 5.246 5.287 |
| VASP | supercell | pbesol | 300 eV | 87 | one point |  | −718.25083 | 2.467 4.976 5.184 5.244 |
| VASP | supercell | pbesol | 300 eV | 87 | one point | +1 | −723.32940 | 2.460 4.943 5.204 5.258; 2.407 2.466 5.179 5.219 |
| VASP | supercell | pbesol | 300 eV | 87 | one point | +1 | −722.79889 | 2.490 4.561 5.142 5.265; 2.425 2.498 5.129 5.255 |
| VASP | supercell | pbesol | 300 eV | 87 | one point | +1 | −723.32902 | 2.462 4.955 5.205 5.260; 2.406 2.467 5.184 5.221 |
| VASP | supercell | r2scan+rvv10 | 420 eV | 88 | one point |  | −1692.67848 | 2.334 2.353 5.485 5.500 |
| VASP | supercell | r2scan+rvv10 | 420 eV | 87 | one point | +2 | −1691.28765 | 2.228 2.341 5.252 5.423 |
| VASP | supercell | r2scan+rvv10 | 420 eV | 87 | one point |  | −1680.86355 | 2.386 4.664 5.446 5.477 |
| VASP | supercell | r2scan+rvv10 | 420 eV | 87 | one point | +1 | −1686.19397 | 2.330 4.930 5.398 5.453; 2.278 2.338 5.398 5.426 |
| VASP | supercell distorted for a carrier | pbesol | 300 eV | 87 | one point | +2 | −727.91943 | 2.350 2.572 4.317 4.931 |
| VASP | supercell distorted for a carrier | r2scan+rvv10 | 420 eV | 87 | one point | +2 | −1690.78941 | 2.222 2.447 4.354 5.008 |
| VASP | supercell | pbesol | 300 eV | 87 | one point | +2 | −728.34337 | 2.352 2.462 5.083 5.221 |
| VASP | supercell | pbesol | 300 eV | 88 | one point |  | −728.69571 | 2.466 2.479 5.285 5.303 |
| VASP | supercell | hse06 | 420 eV | 87 | one point | +2 | −836.57632 | 1.819 1.938 5.542 5.714 |
| VASP | supercell | hse06 | 420 eV | 88 | one point |  | −838.52553 | 1.919 1.955 5.766 5.774 |
| VASP | supercell | hse06 | 420 eV | 87 | one point | +1 | −831.47422 | 1.954 4.404 5.692 5.742; 1.927 1.972 5.693 5.739 |
